# Local structure and the atoms' vibrations: ZnFeNiI6, polymorph S194

The nominal charges in ZnFeNiI6 are Zn +2, Fe +2, Ni +2 and I -1.

Local structure and the atoms' vibrations of polymorph S194: near contacts, from the learned potential's harmonic phonons
| Pair | Contacts in the primitive cell | Mean length (Å) | Static variance (Å²) | Thermal σ² at 20 K (Å²) | At 300 K | Range of lengths (Å) | Range of σ² at 300 K |
| --- | --- | --- | --- | --- | --- | --- | --- |
| Fe–I | 12 | 2.829 | 0.0000 | 0.0033 | 0.0119 | 2.825 to 2.841 | 0.0116 to 0.0127 |
| Ni–I | 12 | 2.768 | 0.0000 | 0.0032 | 0.0114 | 2.761 to 2.784 | 0.0110 to 0.0126 |
| Zn–I | 8 | 2.599 | 0.0001 | 0.0022 | 0.0057 | 2.589 to 2.611 | 0.0053 to 0.0061 |

The atoms' vibrations in S194, where β is the reduced partition function ratio for a nominal isotope one unit heavier than the element's mean mass
| Element | Kinetic energy at 300 K (meV) | Mean force constant (N/m) | 1000 ln β per mass unit at 300 K | At 600 K |
| --- | --- | --- | --- | --- |
| Fe | 40.16 | 62 | 0.94 | 0.24 |
| Ni | 40.23 | 68 | 0.94 | 0.24 |
| Zn | 40.65 | 99 | 1.09 | 0.28 |
| I | 39.47 | 70 | 0.21 | 0.05 |

Limits and warnings
The motion is harmonic, so the peaks are symmetric. These values have no error bar of their own.
The potential has no spins, so magnetic order, its heat capacity and its coupling to the lattice are left out.
In S194 46% of the rms force at 600 K isn't harmonic, so its values at that temperature and above are rough.
For Fe in S194 41% of the rms force isn't harmonic at 300 K, so that element's motion is rough from there.
No separate long-range electric term is added to the phonons, so the splitting of longitudinal from transverse optical modes is missing at Γ and rough near it.

Wall time and hardware
The phonons, the pair distributions and the neutron spectra together, in the learned potential, for S194 (18 atoms in the cell): 6 s on one H100 and 20 CPU cores, both shared with up to five other calculations.
